# A shear to the peak of the stress for TlF3: Yb5Tl3F24

Its self-consistent runs, the preliminary ones and those for corrections included. Energies and band edges depend on the cutoff and k-points, and different programs and functionals share no zero. A gap that is reported also takes in k-points off these meshes
| Program | Functional | Cutoff (eV) | Cell | Å³/atom | k-points | Energy (eV) | Band edges on its mesh (eV) | Pressure (GPa) | Largest force (eV/Å) |
| --- | --- | --- | --- | --- | --- | --- | --- | --- | --- |
| Our DFT code | r2scan+rvv10 | 500 | Tl4F12 | 12.211 | 16 | −55531.97087 | 4.3274 6.2823 | −0.009 | 0.0026 |
| Our DFT code | r2scan+rvv10 | 500 | Tl4F12 | 12.211 | 45 | −55531.97125 | 4.3262 6.2823 | −0.007 | 0.0026 |
| Our DFT code | r2scan+rvv10 | 500 | Tl4F12 | 12.211 | 38 | −55531.96785 | 4.3283 6.2832 | 0.005 | 0.0016 |
| Our DFT code | r2scan+rvv10 | 500 | Tl4F12 | 12.333 | 38 | −55531.95607 | 4.2040 6.0968 | −0.967 | 0.0005 |
| Our DFT code | r2scan+rvv10 | 500 | Tl4F12 | 12.333 | 38 | −55531.95715 | 4.2019 6.1081 | −0.873 | 0.0002 |
| Our DFT code | r2scan+rvv10 | 500 | Tl4F12 | 12.333 | 38 | −55531.95943 | 4.1765 6.1266 | −0.832 | 0.0023 |
| Our DFT code | r2scan+rvv10 | 500 | Tl4F12 | 12.211 | 38 | −55531.96645 | 4.3343 6.2585 | −0.205 | 0.0003 |
| Our DFT code | r2scan+rvv10 | 500 | Tl4F12 | 12.211 | 38 | −55531.96595 | 4.3281 6.2841 | 0.012 | 0.0013 |
| Our DFT code | r2scan+rvv10 | 500 | Tl4F12 | 12.212 | 38 | −55531.96786 | 4.3269 6.2818 | −0.003 | 0.0014 |
| Our DFT code | r2scan+rvv10 | 500 | Tl4F12 | 12.216 | 38 | −55531.91948 | 4.3290 6.2959 | 0.179 | 0.0010 |
| Our DFT code | r2scan+rvv10 | 500 | Tl4F12 | 12.244 | 38 | −55531.91976 | 4.2956 6.2596 | −0.004 | 0.0020 |
| Our DFT code | r2scan+rvv10 | 500 | Tl4F12 | 12.287 | 38 | −55531.77086 | 4.2669 6.2588 | 0.328 | 0.0014 |
| Our DFT code | r2scan+rvv10 | 500 | Tl4F12 | 12.342 | 38 | −55531.77248 | 4.2023 6.1912 | 0.015 | 0.0017 |
| Our DFT code | r2scan+rvv10 | 500 | Tl4F12 | 12.346 | 38 | −55531.77247 | 4.1967 6.1871 | −0.007 | 0.0019 |
| Our DFT code | r2scan+rvv10 | 500 | Tl4F12 | 12.449 | 38 | −55531.54611 | 4.1286 6.1389 | 0.333 | 0.0021 |
| Our DFT code | r2scan+rvv10 | 500 | Tl4F12 | 12.502 | 38 | −55531.54854 | 4.0642 6.0778 | 0.074 | 0.0072 |
| Our DFT code | r2scan+rvv10 | 500 | Tl4F12 | 12.518 | 38 | −55531.54884 | 4.0466 6.0608 | 0.008 | 0.0054 |
| Our DFT code | r2scan+rvv10 | 500 | Tl4F12 | 12.560 | 38 | −55531.54835 | 3.9948 6.0211 | −0.093 | 0.0046 |
| Our DFT code | r2scan+rvv10 | 500 | Tl4F12 | 12.542 | 38 | −55531.54833 | 4.0170 6.0399 | 0.002 | 0.0084 |
| Our DFT code | r2scan+rvv10 | 500 | Tl4F12 | 12.546 | 38 | −55531.54792 | 4.0108 6.0370 | −0.011 | 0.0122 |
| Our DFT code | r2scan+rvv10 | 500 | Tl4F12 | 12.546 | 38 | −55531.54812 | 4.0116 6.0378 | −0.007 | 0.0058 |
| Our DFT code | r2scan+rvv10 | 500 | Tl4F12 | 12.747 | 38 | −55531.28471 | 3.8323 5.9081 | 0.403 | 0.0066 |
| Our DFT code | r2scan+rvv10 | 500 | Tl4F12 | 12.836 | 38 | −55531.29359 | 3.7254 5.8249 | 0.211 | 0.0112 |
| Our DFT code | r2scan+rvv10 | 500 | Tl4F12 | 13.101 | 38 | −55531.31844 | 3.4080 5.6075 | 0.009 | 0.0010 |
| Our DFT code | r2scan+rvv10 | 500 | Tl4F12 | 13.383 | 38 | −55531.32273 | 3.0899 5.3952 | −0.197 | 0.0024 |
| Our DFT code | r2scan+rvv10 | 500 | Tl4F12 | 13.260 | 38 | −55531.32873 | 3.2186 5.4888 | −0.055 | 0.0031 |
| Our DFT code | r2scan+rvv10 | 500 | Tl4F12 | 13.244 | 38 | −55531.32851 | 3.2375 5.5017 | −0.019 | 0.0064 |
| Our DFT code | r2scan+rvv10 | 500 | Tl4F12 | 13.252 | 38 | −55531.32703 | 3.2283 5.4966 | −0.032 | 0.0076 |
| Our DFT code | r2scan+rvv10 | 500 | Tl4F12 | 13.239 | 38 | −55531.32660 | 3.2435 5.5085 | −0.004 | 0.0086 |
| Our DFT code | r2scan+rvv10 | 500 | Tl4F12 | 12.446 | 38 | −55531.66798 | 4.1008 6.1094 | −0.072 | 0.0015 |
| Our DFT code | r2scan+rvv10 | 500 | Tl4F12 | 12.434 | 38 | −55531.66805 | 4.1148 6.1244 | 0.024 | 0.0102 |
| Our DFT code | r2scan+rvv10 | 500 | Tl4F12 | 12.646 | 38 | −55531.41860 | 3.9224 5.9706 | 0.135 | 0.0036 |
| Our DFT code | r2scan+rvv10 | 500 | Tl4F12 | 12.677 | 38 | −55531.41961 | 3.8845 5.9429 | 0.053 | 0.0098 |
| Our DFT code | r2scan+rvv10 | 500 | Tl4F12 | 12.720 | 38 | −55531.42084 | 3.8314 5.9060 | 0.049 | 0.0064 |
| Our DFT code | r2scan+rvv10 | 500 | Tl4F12 | 12.889 | 38 | −55531.42383 | 3.6242 5.7776 | 0.036 | 0.0010 |
| Our DFT code | r2scan+rvv10 | 500 | Tl4F12 | 12.955 | 38 | −55531.42307 | 3.5431 5.7287 | 0.005 | 0.0051 |
| Our DFT code | r2scan+rvv10 | 500 | Tl4F12 | 12.920 | 38 | −55531.42342 | 3.5862 5.7529 | 0.002 | 0.0048 |
| Our DFT code | r2scan+rvv10 | 500 | Tl4F12 | 12.490 | 38 | −55531.60963 | 4.0633 6.0790 | −0.039 | 0.0010 |
| Our DFT code | r2scan+rvv10 | 500 | Tl4F12 | 12.485 | 38 | −55531.60969 | 4.0692 6.0846 | −0.004 | 0.0057 |
| Our DFT code | r2scan+rvv10 | 500 | Tl4F12 | 12.733 | 38 | −55531.48214 | 3.7969 5.8872 | −0.104 | 0.0022 |
| Our DFT code | r2scan+rvv10 | 500 | Tl4F12 | 12.718 | 38 | −55531.48170 | 3.8149 5.9051 | −0.021 | 0.0039 |
